# Phonons of S4 in DFT: Na3Hg2HN6O19

Calculated with VASP (r²SCAN+rVV10) and phonopy.

## The displacements

| Run | Atom | Displacement (Å) | Energy above the undisplaced cell (meV) | Restoring force over displacement (eV/Å²) | Electronic steps |
| --- | --- | --- | --- | --- | --- |
| 1 | H 1 | 0.0200 0.0000 0.0000 | 5.57 | 26.541 | 10 |
| 2 | H 1 | 0.0000 0.0200 0.0000 | 1.29 | 4.616 | 10 |
| 3 | H 1 | −0.0003 0.0000 0.0200 | 2.96 | 13.384 | 10 |
| 4 | N 3 | 0.0200 0.0000 0.0000 | 12.37 | 60.090 | 10 |
| 5 | N 3 | 0.0000 0.0200 0.0000 | 12.10 | 58.359 | 10 |
| 6 | N 3 | −0.0003 0.0000 0.0200 | 11.15 | 54.416 | 10 |
| 7 | N 4 | 0.0200 0.0000 0.0000 | 12.13 | 59.983 | 10 |
| 8 | N 4 | 0.0000 0.0200 0.0000 | 8.20 | 40.050 | 10 |
| 9 | N 4 | −0.0003 0.0000 0.0200 | 15.04 | 73.974 | 10 |
| 10 | N 5 | 0.0200 0.0000 0.0000 | 7.68 | 36.843 | 10 |
| 11 | N 5 | 0.0000 0.0200 0.0000 | 14.38 | 71.578 | 10 |
| 12 | N 5 | −0.0003 0.0000 0.0200 | 14.43 | 70.763 | 10 |
| 13 | N 7 | 0.0200 0.0000 0.0000 | 12.29 | 60.157 | 10 |
| 14 | N 7 | 0.0000 0.0200 0.0000 | 12.81 | 62.280 | 10 |
| 15 | N 7 | −0.0003 0.0000 0.0200 | 10.53 | 51.150 | 10 |
| 16 | N 9 | 0.0200 0.0000 0.0000 | 5.76 | 26.984 | 10 |
| 17 | N 9 | 0.0000 0.0200 0.0000 | 16.65 | 81.361 | 10 |
| 18 | N 9 | −0.0003 0.0000 0.0200 | 12.86 | 63.771 | 10 |
| 19 | N 12 | 0.0200 0.0000 0.0000 | 15.35 | 74.058 | 10 |
| 20 | N 12 | 0.0000 0.0200 0.0000 | 7.94 | 38.810 | 10 |
| 21 | N 12 | −0.0003 0.0000 0.0200 | 11.71 | 56.480 | 10 |
| 22 | O 15 | 0.0200 0.0000 0.0000 | 2.67 | 12.911 | 10 |
| 23 | O 15 | 0.0000 0.0200 0.0000 | 7.63 | 38.063 | 10 |
| 24 | O 15 | −0.0003 0.0000 0.0200 | 4.93 | 22.028 | 10 |
| 25 | O 16 | 0.0200 0.0000 0.0000 | 1.32 | 3.821 | 10 |
| 26 | O 16 | 0.0000 0.0200 0.0000 | 4.61 | 21.808 | 10 |
| 27 | O 16 | −0.0003 0.0000 0.0200 | 7.40 | 33.901 | 10 |
| 28 | O 17 | 0.0200 0.0000 0.0000 | 3.29 | 16.383 | 10 |
| 29 | O 17 | 0.0000 0.0200 0.0000 | 8.95 | 43.298 | 10 |
| 30 | O 17 | −0.0003 0.0000 0.0200 | 2.40 | 10.475 | 10 |
| 31 | O 18 | 0.0200 0.0000 0.0000 | 1.35 | 5.737 | 10 |
| 32 | O 18 | 0.0000 0.0200 0.0000 | 10.81 | 52.101 | 10 |
| 33 | O 18 | −0.0003 0.0000 0.0200 | 3.85 | 17.162 | 10 |
| 34 | O 19 | 0.0200 0.0000 0.0000 | 11.22 | 54.785 | 10 |
| 35 | O 19 | 0.0000 0.0200 0.0000 | 2.35 | 10.573 | 10 |
| 36 | O 19 | −0.0003 0.0000 0.0200 | 2.54 | 10.932 | 10 |
| 37 | O 20 | 0.0200 0.0000 0.0000 | 3.08 | 14.178 | 10 |
| 38 | O 20 | 0.0000 0.0200 0.0000 | 5.11 | 24.352 | 10 |
| 39 | O 20 | −0.0003 0.0000 0.0200 | 8.56 | 41.943 | 10 |
| 40 | O 21 | 0.0200 0.0000 0.0000 | 6.99 | 35.222 | 10 |
| 41 | O 21 | 0.0000 0.0200 0.0000 | 3.07 | 12.930 | 10 |
| 42 | O 21 | −0.0003 0.0000 0.0200 | 6.31 | 28.774 | 10 |
| 43 | O 22 | 0.0200 0.0000 0.0000 | 4.17 | 18.781 | 10 |
| 44 | O 22 | 0.0000 0.0200 0.0000 | 3.44 | 15.143 | 10 |
| 45 | O 22 | −0.0003 0.0000 0.0200 | 6.21 | 30.010 | 10 |
| 46 | O 23 | 0.0200 0.0000 0.0000 | 4.90 | 22.460 | 10 |
| 47 | O 23 | 0.0000 0.0200 0.0000 | 2.09 | 8.253 | 10 |
| 48 | O 23 | −0.0003 0.0000 0.0200 | 8.76 | 42.374 | 10 |
| 49 | O 24 | 0.0200 0.0000 0.0000 | 6.26 | 30.238 | 10 |
| 50 | O 24 | 0.0000 0.0200 0.0000 | 5.10 | 24.129 | 10 |
| 51 | O 24 | −0.0003 0.0000 0.0200 | 2.58 | 11.041 | 10 |
| 52 | O 26 | 0.0200 0.0000 0.0000 | 1.89 | 7.730 | 10 |
| 53 | O 26 | 0.0000 0.0200 0.0000 | 4.44 | 20.954 | 10 |
| 54 | O 26 | −0.0003 0.0000 0.0200 | 8.48 | 41.143 | 10 |
| 55 | O 27 | 0.0200 0.0000 0.0000 | 2.32 | 10.638 | 10 |
| 56 | O 27 | 0.0000 0.0200 0.0000 | 9.45 | 43.848 | 10 |
| 57 | O 27 | −0.0003 0.0000 0.0200 | 3.24 | 15.083 | 10 |
| 58 | O 28 | 0.0200 0.0000 0.0000 | 7.97 | 38.844 | 10 |
| 59 | O 28 | 0.0000 0.0200 0.0000 | 3.67 | 16.946 | 10 |
| 60 | O 28 | −0.0003 0.0000 0.0200 | 2.97 | 13.679 | 10 |
| 61 | O 29 | 0.0200 0.0000 0.0000 | 6.30 | 29.944 | 10 |
| 62 | O 29 | 0.0000 0.0200 0.0000 | 3.06 | 13.970 | 10 |
| 63 | O 29 | −0.0003 0.0000 0.0200 | 6.62 | 31.476 | 10 |
| 64 | O 32 | 0.0200 0.0000 0.0000 | 1.06 | 5.665 | 10 |
| 65 | O 32 | 0.0000 0.0200 0.0000 | 8.27 | 40.507 | 10 |
| 66 | O 32 | −0.0003 0.0000 0.0200 | 7.36 | 35.370 | 10 |
| 67 | O 33 | 0.0200 0.0000 0.0000 | 7.19 | 35.161 | 10 |
| 68 | O 33 | 0.0000 0.0200 0.0000 | 2.53 | 10.520 | 10 |
| 69 | O 33 | −0.0003 0.0000 0.0200 | 5.75 | 28.145 | 10 |
| 70 | O 40 | 0.0200 0.0000 0.0000 | 3.06 | 13.470 | 10 |
| 71 | O 40 | 0.0000 0.0200 0.0000 | 7.27 | 36.090 | 10 |
| 72 | O 40 | −0.0003 0.0000 0.0200 | 3.49 | 17.452 | 10 |
| 73 | O 47 | 0.0200 0.0000 0.0000 | 6.11 | 29.305 | 10 |
| 74 | O 47 | 0.0000 0.0200 0.0000 | 3.02 | 13.877 | 10 |
| 75 | O 47 | −0.0003 0.0000 0.0200 | 4.47 | 20.406 | 10 |
| 76 | O 49 | 0.0200 0.0000 0.0000 | 3.79 | 17.911 | 10 |
| 77 | O 49 | 0.0000 0.0200 0.0000 | 2.69 | 11.661 | 10 |
| 78 | O 49 | −0.0003 0.0000 0.0200 | 7.90 | 37.885 | 10 |
| 79 | Na 53 | 0.0200 0.0000 0.0000 | 0.94 | 2.756 | 10 |
| 80 | Na 53 | 0.0000 0.0200 0.0000 | 1.03 | 3.561 | 10 |
| 81 | Na 53 | −0.0003 0.0000 0.0200 | 0.97 | 2.258 | 10 |
| 82 | Na 54 | 0.0200 0.0000 0.0000 | 0.72 | 2.083 | 10 |
| 83 | Na 54 | 0.0000 0.0200 0.0000 | 0.81 | 2.398 | 10 |
| 84 | Na 54 | −0.0003 0.0000 0.0200 | 1.03 | 3.185 | 10 |
| 85 | Na 56 | 0.0200 0.0000 0.0000 | 0.83 | 2.563 | 10 |
| 86 | Na 56 | 0.0000 0.0200 0.0000 | 1.01 | 3.820 | 10 |
| 87 | Na 56 | −0.0003 0.0000 0.0200 | 0.95 | 3.536 | 10 |
| 88 | Hg 59 | 0.0200 0.0000 0.0000 | 2.29 | 9.896 | 10 |
| 89 | Hg 59 | 0.0000 0.0200 0.0000 | 0.93 | 3.505 | 10 |
| 90 | Hg 59 | −0.0003 0.0000 0.0200 | 2.05 | 8.841 | 10 |
| 91 | Hg 60 | 0.0200 0.0000 0.0000 | 0.91 | 3.736 | 10 |
| 92 | Hg 60 | 0.0000 0.0200 0.0000 | 4.49 | 20.755 | 10 |
| 93 | Hg 60 | −0.0003 0.0000 0.0200 | 2.18 | 8.932 | 10 |
| 94 | H 1 | −0.0200 0.0000 −0.0000 | 5.12 | 23.939 | 10 |
| 95 | H 1 | 0.0000 −0.0200 0.0000 | 1.22 | 4.949 | 10 |
| 96 | H 1 | 0.0003 0.0000 −0.0200 | 3.05 | 13.660 | 10 |
| 97 | N 3 | −0.0200 0.0000 −0.0000 | 12.05 | 59.056 | 10 |
| 98 | N 3 | 0.0000 −0.0200 0.0000 | 12.28 | 60.634 | 10 |
| 99 | N 3 | 0.0003 0.0000 −0.0200 | 11.51 | 55.900 | 10 |
| 100 | N 4 | −0.0200 0.0000 −0.0000 | 11.86 | 57.020 | 10 |
| 101 | N 4 | 0.0000 −0.0200 0.0000 | 8.27 | 39.301 | 10 |
| 102 | N 4 | 0.0003 0.0000 −0.0200 | 15.02 | 73.519 | 10 |
| 103 | N 5 | −0.0200 0.0000 −0.0000 | 7.72 | 37.159 | 10 |
| 104 | N 5 | 0.0000 −0.0200 0.0000 | 13.89 | 66.882 | 10 |
| 105 | N 5 | 0.0003 0.0000 −0.0200 | 14.51 | 71.081 | 10 |
| 106 | N 7 | −0.0200 0.0000 −0.0000 | 11.82 | 57.458 | 10 |
| 107 | N 7 | 0.0000 −0.0200 0.0000 | 12.90 | 63.391 | 10 |
| 108 | N 7 | 0.0003 0.0000 −0.0200 | 10.78 | 52.407 | 10 |
| 109 | N 9 | −0.0200 0.0000 −0.0000 | 5.65 | 27.076 | 10 |
| 110 | N 9 | 0.0000 −0.0200 0.0000 | 16.91 | 83.693 | 10 |
| 111 | N 9 | 0.0003 0.0000 −0.0200 | 12.72 | 61.240 | 10 |
| 112 | N 12 | −0.0200 0.0000 −0.0000 | 15.59 | 77.844 | 10 |
| 113 | N 12 | 0.0000 −0.0200 0.0000 | 8.02 | 37.955 | 10 |
| 114 | N 12 | 0.0003 0.0000 −0.0200 | 11.79 | 58.048 | 10 |
| 115 | O 15 | −0.0200 0.0000 −0.0000 | 3.08 | 12.886 | 10 |
| 116 | O 15 | 0.0000 −0.0200 0.0000 | 7.39 | 34.126 | 10 |
| 117 | O 15 | 0.0003 0.0000 −0.0200 | 4.31 | 21.158 | 10 |
| 118 | O 16 | −0.0200 0.0000 −0.0000 | 0.80 | 3.850 | 10 |
| 119 | O 16 | 0.0000 −0.0200 0.0000 | 4.58 | 21.182 | 10 |
| 120 | O 16 | 0.0003 0.0000 −0.0200 | 7.77 | 39.045 | 10 |
| 121 | O 17 | −0.0200 0.0000 −0.0000 | 3.94 | 16.771 | 10 |
| 122 | O 17 | 0.0000 −0.0200 0.0000 | 7.99 | 38.514 | 10 |
| 123 | O 17 | 0.0003 0.0000 −0.0200 | 2.39 | 10.566 | 10 |
| 124 | O 18 | −0.0200 0.0000 −0.0000 | 1.49 | 5.493 | 10 |
| 125 | O 18 | 0.0000 −0.0200 0.0000 | 9.19 | 45.112 | 10 |
| 126 | O 18 | 0.0003 0.0000 −0.0200 | 3.65 | 17.432 | 10 |
| 127 | O 19 | −0.0200 0.0000 −0.0000 | 9.75 | 47.244 | 10 |
| 128 | O 19 | 0.0000 −0.0200 0.0000 | 2.54 | 10.916 | 10 |
| 129 | O 19 | 0.0003 0.0000 −0.0200 | 2.41 | 10.977 | 10 |
| 130 | O 20 | −0.0200 0.0000 −0.0000 | 3.18 | 14.117 | 10 |
| 131 | O 20 | 0.0000 −0.0200 0.0000 | 5.10 | 23.727 | 10 |
| 132 | O 20 | 0.0003 0.0000 −0.0200 | 7.97 | 37.829 | 10 |
| 133 | O 21 | −0.0200 0.0000 −0.0000 | 8.33 | 38.500 | 10 |
| 134 | O 21 | 0.0000 −0.0200 0.0000 | 2.70 | 12.893 | 10 |
| 135 | O 21 | 0.0003 0.0000 −0.0200 | 5.42 | 26.909 | 10 |
| 136 | O 22 | −0.0200 0.0000 −0.0000 | 3.91 | 18.571 | 10 |
| 137 | O 22 | 0.0000 −0.0200 0.0000 | 3.32 | 15.616 | 10 |
| 138 | O 22 | 0.0003 0.0000 −0.0200 | 7.02 | 33.176 | 10 |
| 139 | O 23 | −0.0200 0.0000 −0.0000 | 4.51 | 21.648 | 10 |
| 140 | O 23 | 0.0000 −0.0200 0.0000 | 1.85 | 8.466 | 10 |
| 141 | O 23 | 0.0003 0.0000 −0.0200 | 9.82 | 47.646 | 10 |
| 142 | O 24 | −0.0200 0.0000 −0.0000 | 7.03 | 33.291 | 10 |
| 143 | O 24 | 0.0000 −0.0200 0.0000 | 5.43 | 25.571 | 10 |
| 144 | O 24 | 0.0003 0.0000 −0.0200 | 2.43 | 10.957 | 10 |
| 145 | O 26 | −0.0200 0.0000 −0.0000 | 1.76 | 7.549 | 10 |
| 146 | O 26 | 0.0000 −0.0200 0.0000 | 4.36 | 20.079 | 10 |
| 147 | O 26 | 0.0003 0.0000 −0.0200 | 7.64 | 36.659 | 10 |
| 148 | O 27 | −0.0200 0.0000 −0.0000 | 2.48 | 10.355 | 10 |
| 149 | O 27 | 0.0000 −0.0200 0.0000 | 9.99 | 50.532 | 10 |
| 150 | O 27 | 0.0003 0.0000 −0.0200 | 3.36 | 15.044 | 10 |
| 151 | O 28 | −0.0200 0.0000 −0.0000 | 7.31 | 34.643 | 10 |
| 152 | O 28 | 0.0000 −0.0200 0.0000 | 3.80 | 17.416 | 10 |
| 153 | O 28 | 0.0003 0.0000 −0.0200 | 3.10 | 13.758 | 10 |
| 154 | O 29 | −0.0200 0.0000 −0.0000 | 5.88 | 28.023 | 10 |
| 155 | O 29 | 0.0000 −0.0200 0.0000 | 3.10 | 13.890 | 10 |
| 156 | O 29 | 0.0003 0.0000 −0.0200 | 6.08 | 29.046 | 10 |
| 157 | O 32 | −0.0200 0.0000 −0.0000 | 1.74 | 5.349 | 10 |
| 158 | O 32 | 0.0000 −0.0200 0.0000 | 9.40 | 44.922 | 10 |
| 159 | O 32 | 0.0003 0.0000 −0.0200 | 6.91 | 33.015 | 10 |
| 160 | O 33 | −0.0200 0.0000 −0.0000 | 8.06 | 38.228 | 10 |
| 161 | O 33 | 0.0000 −0.0200 0.0000 | 2.31 | 10.741 | 10 |
| 162 | O 33 | 0.0003 0.0000 −0.0200 | 6.40 | 29.588 | 10 |
| 163 | O 40 | −0.0200 0.0000 −0.0000 | 2.91 | 13.399 | 10 |
| 164 | O 40 | 0.0000 −0.0200 0.0000 | 8.48 | 39.754 | 10 |
| 165 | O 40 | 0.0003 0.0000 −0.0200 | 4.21 | 18.093 | 10 |
| 166 | O 47 | −0.0200 0.0000 −0.0000 | 6.67 | 31.660 | 10 |
| 167 | O 47 | 0.0000 −0.0200 0.0000 | 3.21 | 14.306 | 10 |
| 168 | O 47 | 0.0003 0.0000 −0.0200 | 4.23 | 20.056 | 10 |
| 169 | O 49 | −0.0200 0.0000 −0.0000 | 3.99 | 18.034 | 10 |
| 170 | O 49 | 0.0000 −0.0200 0.0000 | 2.60 | 11.754 | 10 |
| 171 | O 49 | 0.0003 0.0000 −0.0200 | 8.79 | 42.643 | 10 |
| 172 | Na 53 | −0.0200 0.0000 −0.0000 | 0.99 | 3.862 | 10 |
| 173 | Na 53 | 0.0000 −0.0200 0.0000 | 1.09 | 3.119 | 10 |
| 174 | Na 53 | 0.0003 0.0000 −0.0200 | 0.76 | 2.244 | 10 |
| 175 | Na 54 | −0.0200 0.0000 −0.0000 | 0.56 | 1.292 | 10 |
| 176 | Na 54 | 0.0000 −0.0200 0.0000 | 0.98 | 2.690 | 10 |
| 177 | Na 54 | 0.0003 0.0000 −0.0200 | 1.20 | 4.250 | 10 |
| 178 | Na 56 | −0.0200 0.0000 −0.0000 | 1.02 | 3.616 | 10 |
| 179 | Na 56 | 0.0000 −0.0200 0.0000 | 0.86 | 2.371 | 10 |
| 180 | Na 56 | 0.0003 0.0000 −0.0200 | 1.17 | 4.780 | 10 |
| 181 | Hg 59 | −0.0200 0.0000 −0.0000 | 2.29 | 10.005 | 10 |
| 182 | Hg 59 | 0.0000 −0.0200 0.0000 | 1.05 | 3.445 | 10 |
| 183 | Hg 59 | 0.0003 0.0000 −0.0200 | 2.08 | 8.832 | 10 |
| 184 | Hg 60 | −0.0200 0.0000 −0.0000 | 1.20 | 3.778 | 10 |
| 185 | Hg 60 | 0.0000 −0.0200 0.0000 | 4.41 | 20.754 | 10 |
| 186 | Hg 60 | 0.0003 0.0000 −0.0200 | 1.96 | 8.770 | 10 |

## The run that the report quotes

```
DAV:   4    -0.593298820059E+03    0.67729E-03   -0.32129E-02  6520   0.905E-01    0.434E-01
DAV:   5    -0.593296141008E+03    0.26791E-02   -0.53076E-03  5912   0.400E-01    0.994E-02
DAV:   6    -0.593296148575E+03   -0.75668E-05   -0.17942E-03  6568   0.164E-01    0.442E-02
DAV:   7    -0.593296112903E+03    0.35672E-04   -0.10496E-04  6048   0.455E-02    0.268E-02
DAV:   8    -0.593296065481E+03    0.47422E-04   -0.20120E-05  5808   0.263E-02    0.641E-03
DAV:   9    -0.593296055474E+03    0.10007E-04   -0.33461E-06  3512   0.115E-02    0.398E-03
DAV:  10    -0.593296055551E+03   -0.76485E-07   -0.17530E-06  2880   0.648E-03
   1 F= -.59329606E+03 E0= -.59329606E+03  d E =-.311273E-24
```

```
  FREE ENERGIE OF THE ION-ELECTRON SYSTEM (eV)
  ---------------------------------------------------
  free  energy   TOTEN  =      -593.29605555 eV

  energy  without entropy=     -593.29605555  energy(sigma->0) =     -593.29605555
 POSITION                                       TOTAL-FORCE (eV/Angst)
 -----------------------------------------------------------------------------------
      1.78788      1.72745      9.31933        -0.002066     -0.003019      0.002113
      5.79857      5.78833      2.46570         0.003185     -0.005159     -0.002070
      0.70871      1.15094      5.58448        -0.009415     -0.027494      0.015251
      2.99701      2.81957      1.48500         0.003459      0.002558     -0.004264
      0.36201      8.06737     10.36423         0.000077      0.001264     -0.000042
      4.58944      6.88045     10.30003        -0.002926      0.003081     -0.004136
      6.44689      2.41861      8.85492        -0.006011     -0.003589      0.004360
      6.87773      5.21183      6.20055        -0.008191      0.009828     -0.003530
      2.78892      5.93567      5.92502         0.185899      1.671763     -0.086949
      4.79753      1.89478      5.86001         0.009066     -0.035734     -0.001659
      1.13956      6.47950      2.93011         0.004151      0.016256      0.003004
      5.44371      0.71238      1.25953        -0.006902      0.002950     -0.001643
      7.22444      4.00649      1.42080         0.000484      0.006327     -0.006425
      2.14274      4.77326     10.52550         0.006874      0.004120      0.001335
      7.01850      4.17732      5.50303         0.015601      0.002407     -0.013670
      2.78402      6.14009      7.22225        -0.022702     -0.242421     -0.008944
      1.70811      5.35500      2.76495         0.019097     -0.016087      0.003721
      4.97533      0.71340      6.21441         0.005035      0.008256     -0.010349
      4.24779      0.44040      1.45683        -0.011788      0.003684     -0.002820
      7.74996      3.44719      0.44942         0.002404      0.002658      0.002414
      7.38174      2.51571      8.06056         0.022714     -0.009193     -0.017992
      1.79183      5.45292     11.54705        -0.005982     -0.004327      0.010830
      2.36349      2.58980      2.52366        -0.005801     -0.005548      0.010784
      1.68204      1.92219      5.79981         0.013606      0.013582     -0.001846
      5.22296      6.65069      9.26137         0.004453     -0.006514     -0.005187
      0.53711      7.43168      9.28665        -0.001325      0.001590     -0.004275
      0.71479      1.14588     10.46366         0.005611     -0.007137      0.001892
      3.52665      7.54960     10.29252        -0.003998      0.002721      0.002550
      7.68481      1.41517      4.68559        -0.003500      0.005032     -0.007949
      4.05980      3.48872      1.49251         0.004199      0.002206     -0.001654
      4.80243      2.07920      4.56278         0.010709      0.013242      0.003683
      2.96811      6.88571      5.16678        -0.064177     -0.614677      0.309609
      6.33809      0.34932      2.03557         0.008673     -0.006915      0.009744
      0.20471      6.57659      3.72447        -0.019088     -0.013895      0.012430
      3.33866      4.50129     10.32820         0.011824      0.002861      0.002667
      7.04934      3.37079      2.49838        -0.000337      0.000599      0.009090
     -0.09836      5.47605      7.09944         0.012023     -0.003076      0.001729
      5.87834      1.29411      9.02008        -0.014544     -0.004781      0.000379
      1.24836      4.41020      9.74946        -0.008980     -0.008058     -0.010200
      6.01290      3.40036      9.50861        -0.003116      0.017373      0.014154
      2.61112      4.77428      5.57062        -0.104737     -0.768504     -0.161122
      5.90441      5.98308      5.98522        -0.003412     -0.009863      0.004958
      4.61834      2.82482      6.61825        -0.025560      0.028894      0.007903
      1.57355      7.46125      2.27642         0.000022      0.007766     -0.013802
      6.87166      5.20676      1.32137        -0.004745     -0.010151     -0.001707
      5.79462      1.39204      0.23798         0.006025     -0.003121     -0.011790
      2.60308      1.89598      8.77436         0.007280      0.000654     -0.001878
      4.98337      5.95686      3.01067        -0.005395     -0.009436      0.007151
      5.02190      6.41832     11.39034         0.003264     -0.002405      0.008457
      0.56795      0.11644      6.28200        -0.009997      0.025341      0.005805
     -0.16351      7.50807     11.33561        -0.002964      0.003215     -0.000067
      2.56455      2.35744      0.39469        -0.002939     -0.000572     -0.003256
      0.53390      1.24176      1.13081        -0.002511      0.000937     -0.002647
      5.98529      7.78107      4.24164        -0.008737     -0.000002      0.002586
      7.05255      5.30264     10.65422         0.002715      0.002677      0.002744
      6.59819      7.62315      7.67278        -0.002057      0.002870     -0.004194
      1.60116      3.72019      7.54339        -0.008083     -0.008167      0.021961
      0.98826      3.56227      4.11225        -0.010046     -0.010130     -0.009075
      3.53194      6.16112      1.30339        -0.002648      0.006006      0.003347
      2.69031      0.04668      7.82769         0.008068     -0.030406     -0.062483
      4.05451      2.10024     10.48164         0.000450      0.001816     -0.001458
      4.89614      4.10756      3.95734         0.017713     -0.004154     -0.017566
 -----------------------------------------------------------------------------------
    total drift:                               -0.000103      0.014168     -0.000172
```

## Frequencies at the wave vectors that the supercell holds, in THz

Further known sources of error: the phonons' missing dipole–dipole term.
